# The study of a defect for S2: Dy5Al2N3F12

Its self-consistent runs, the preliminary ones and those for corrections included. Energies and band edges depend on the cutoff and k-points, and different programs and functionals share no zero. A gap that is reported also takes in k-points off these meshes
| Program | Functional | Cutoff (eV) | Cell | Å³/atom | k-points | Energy (eV) | Band edges on its mesh (eV) | Pressure (GPa) | Largest force (eV/Å) |
| --- | --- | --- | --- | --- | --- | --- | --- | --- | --- |
| VASP | r2scan (4f in the core) | 600 | Dy10Al4N6F24 | 13.212 | 13 | −635.67723 |  | 1.029 | 0.0504 |
| VASP | r2scan (4f in the core) | 600 | Dy10Al4N6F24 | 13.212 | 42 | −635.67736 |  | 1.028 | 0.0504 |
| VASP | r2scan (4f in the core) | 600 | Dy10Al4N6F24 | 13.212 | 42 | −635.67736 |  | 1.025 | 0.0498 |
| Our DFT code | hse06 (4f in the core) | 500 | Dy10Al4N6F24 | 13.212 | 6 | −85226.67845 | 7.3259 12.2024 |  |  |
| VASP | r2scan (4f in the core) | 600 | Dy10Al4N6F24 | 13.212 | 22 | −635.67739 |  | 1.028 | 0.0503 |
| VASP | r2scan (4f in the core) | 420 | Dy10Al4N6F24 | 13.212 | 22 | −635.91773 |  | −3.817 | 0.0456 |
| VASP | r2scan+rvv10 (4f in the core) | 420 | Dy10Al4N6F24 | 13.212 | 22 | −626.50061 |  | −4.901 | 0.0532 |
| VASP | hse06 (4f in the core) | 420 | Dy10Al4N6F24 | 13.212 | 2 | −359.43150 |  |  |  |
| Our DFT code | hse06 (4f in the core) | 500 | Dy10Al4N6F24 | 13.212 | 2 | −85226.58828 | 7.3208 12.2095 |  |  |
| Our DFT code | pbesol (4f in the core) | 500 | Dy10Al4N6F24 | 13.212 | 13 | −102483.80758 | 7.8111 11.1837 | −0.093 | 0.2563 |
| Our DFT code | pbesol (4f in the core) | 500 | Dy10Al4N6F24 | 13.212 | 42 | −102483.80759 | 7.8123 11.1837 | −0.093 | 0.2563 |
| Our DFT code | pbesol (4f in the core) | 500 | Dy10Al4N6F24 | 13.212 | 42 | −102483.80759 | 7.8123 11.1837 |  |  |
| Our DFT code | pbesol (4f in the core) | 500 | Dy10Al4N6F24 | 13.212 | 13 | −102483.80758 | 7.8111 11.1837 |  |  |
| VASP | r2scan+rvv10 | 420 | Al1 | 15.904 | 120 | −6.67245 |  | −0.493 | 0.0000 |
| VASP | r2scan+rvv10 (4f in the core) | 420 | Dy2 | 31.970 | 95 | −63.45325 |  | −0.460 | 0.0000 |
| VASP | r2scan+rvv10 | 420 | N2 | 764.940 | 1 | −17.72354 |  | 0.018 | 2.9433 |
| VASP | r2scan+rvv10 (spin) | 500 | Al2N2 | 10.408 | 21 | −38.05245 |  |  | 0.0016 |
| VASP | r2scan+rvv10 | 600 | Al2N2 | 10.348 | 15 | −38.04971 |  | 0.057 | 0.0006 |
| VASP | r2scan+rvv10 | 600 | Al2N2 | 10.348 | 56 | −38.05494 |  | 0.065 | 0.0033 |
| VASP | r2scan+rvv10 (spin, 4f in the core) | 500 | Dy2Al4 | 19.892 | 8 | −93.77118 |  |  | 0.0000 |
| VASP | r2scan+rvv10 (4f in the core) | 600 | Dy2Al4 | 19.939 | 8 | −93.77164 |  | −0.011 | 0.0000 |
| VASP | r2scan+rvv10 (spin, 4f in the core) | 500 | Dy2Al4 | 19.939 | 16 | −93.70263 |  |  | 0.0000 |
| VASP | r2scan+rvv10 (4f in the core) | 500 | Dy2Al4 | 19.939 | 16 | −93.70263 |  |  | 0.0000 |
| VASP | r2scan+rvv10 (4f in the core) | 600 | Dy2Al4 | 19.939 | 20 | −93.69195 |  | −0.332 | 0.0000 |

Its other runs
| Program | Run | Functional | Cutoff or basis | Atoms | k-mesh | Charge | Energy (eV) | Levels round the gap (eV) |
| --- | --- | --- | --- | --- | --- | --- | --- | --- |
| VASP | supercell | pbesol | 420 eV | 88 | one point |  | −623.89609 | 2.137 2.618 6.359 6.385 |
| VASP | supercell | pbesol | 420 eV | 89 | one point | -1 | −625.41246 | 2.158 2.635 6.390 6.473 |
| VASP | supercell | pbesol | 420 eV | 89 | one point | -1 | −624.81982 | 2.559 2.774 6.500 6.546 |
| VASP | supercell | pbesol | 420 eV | 89 | one point | +1 | −630.18616 | 1.947 2.002 2.131 6.325 |
| VASP | supercell | pbesol | 420 eV | 89 | one point | +1 | −629.66573 | 1.963 2.040 2.149 6.233 |
| VASP | supercell | pbesol | 420 eV | 89 | one point | +1 | −630.37166 | 1.976 2.045 2.208 6.346 |
| VASP | supercell | pbesol | 420 eV | 89 | one point | +1 | −629.48133 | 1.910 1.976 2.104 6.289 |
| VASP | supercell | pbesol | 420 eV | 89 | one point | +1 | −629.72239 | 1.898 1.961 2.059 6.246 |
| VASP | supercell | pbesol | 420 eV | 89 | one point |  | −628.06987 | 2.053 2.146 6.355 6.444; 2.051 2.082 2.701 6.363 |
| VASP | supercell | r2scan+rvv10 | 420 eV | 88 | one point |  | −1252.96438 | 2.021 2.491 6.710 6.767 |
| VASP | supercell | r2scan+rvv10 | 420 eV | 89 | one point | -1 | −1255.73851 | 2.037 2.490 6.733 6.832 |
| VASP | supercell distorted for a carrier | pbesol | 420 eV | 89 | one point | -1 | −624.51978 | 2.833 3.983 6.541 6.609 |
| VASP | supercell distorted for a carrier | pbesol | 420 eV | 89 | one point | -1 | −624.37604 | 2.915 4.095 6.547 6.607 |
| VASP | supercell distorted for a carrier | pbesol | 420 eV | 89 | one point | -1 | −624.45724 | 2.873 4.027 6.545 6.608 |
| VASP | supercell distorted for a carrier | pbesol | 420 eV | 89 | one point | -1 | −624.33509 | 2.933 4.129 6.544 6.600 |
| VASP | supercell distorted for a carrier | pbesol | 420 eV | 89 | one point | -1 | −624.34635 | 2.929 4.111 6.532 6.604 |
| VASP | supercell | pbesol | 420 eV | 88 | one point |  | −623.89376 | 2.143 2.628 6.362 6.388 |
